# Phonons of MgF2 in DFT: SmMgScInF11

Calculated with VASP (r²SCAN+rVV10) and phonopy.

## The displacements

| Run | Atom | Displacement (Å) | Energy above the undisplaced cell (meV) | Restoring force over displacement (eV/Å²) | Electronic steps |
| --- | --- | --- | --- | --- | --- |
| 1 | F 1 | 0.0167 0.0000 0.0110 | 1.16 | 8.391 | 8 |
| 2 | Mg 65 | 0.0167 0.0000 0.0110 | 2.05 | 12.952 | 8 |
| 3 | F 1 | −0.0167 0.0000 −0.0110 | 1.17 | 8.584 | 8 |
| 4 | Mg 65 | −0.0167 0.0000 −0.0110 | 2.05 | 12.950 | 8 |

## The run that the report quotes

```
DAV:   2    -0.681897155806E+03    0.58712E-01   -0.20858E-01  1096   0.224E+00    0.109E+00
DAV:   3    -0.681878157761E+03    0.18998E-01   -0.68856E-02  1040   0.717E-01    0.549E-01
DAV:   4    -0.681890900882E+03   -0.12743E-01   -0.12066E-01  1016   0.165E+00    0.909E-01
DAV:   5    -0.681875253458E+03    0.15647E-01   -0.65697E-02  1024   0.113E+00    0.382E-02
DAV:   6    -0.681875318381E+03   -0.64923E-04   -0.96615E-04   976   0.118E-01    0.377E-02
DAV:   7    -0.681875310753E+03    0.76281E-05   -0.37060E-05   976   0.337E-02    0.113E-02
DAV:   8    -0.681875310913E+03   -0.16035E-06   -0.32390E-06   576   0.105E-02
   1 F= -.68187531E+03 E0= -.68187531E+03  d E =-.388441E-34
```

```
  FREE ENERGIE OF THE ION-ELECTRON SYSTEM (eV)
  ---------------------------------------------------
  free  energy   TOTEN  =      -681.87531091 eV

  energy  without entropy=     -681.87531091  energy(sigma->0) =     -681.87531091
 POSITION                                       TOTAL-FORCE (eV/Angst)
 -----------------------------------------------------------------------------------
     -5.98601      3.20373      6.05798         0.017968      0.002656      0.014010
     -5.98601      3.20373      9.08697         0.037809      0.022905      0.047535
      3.20373      3.20373      6.05798        -0.000134     -0.000983     -0.005425
      3.20373      3.20373      9.08697         0.001150      0.000330     -0.001930
     -1.39114      3.20373      6.05798        -0.002188     -0.001183      0.001256
     -1.39114      3.20373      9.08697        -0.004745     -0.001431     -0.002543
     -1.39114      3.20373     12.11596        -0.008061     -0.000174     -0.003213
     -1.39114      3.20373      3.02899        -0.004241     -0.000742      0.004401
      3.20373      7.79859     12.11596         0.000838      0.000749     -0.000838
     -5.98601      7.79859      9.08697         0.000605     -0.001827     -0.000460
     -5.98601      7.79859     12.11596         0.002799      0.000545      0.002444
      3.20373      7.79859      9.08697         0.002237      0.004399     -0.001262
     -1.39114      7.79859      6.05798        -0.003087     -0.003087     -0.000528
     -1.39114      7.79859      9.08697        -0.001994     -0.001995      0.001044
     -1.39114      7.79859     12.11596        -0.001748      0.000353      0.000126
     -1.39114      7.79859     15.14494        -0.002501     -0.000403     -0.000740
     -5.50116      0.90629      7.57247         0.043979     -0.030653      0.012015
      3.68858      0.90629      4.54348        -0.000910      0.004761     -0.008188
      3.68858      0.90629      7.57247         0.000695     -0.000624     -0.002093
     -5.50116      0.90629      4.54348         0.006549     -0.002778      0.000669
     -0.90629      0.90629      7.57247        -0.001524      0.000219     -0.000943
     -0.90629      0.90629     10.60146        -0.005037     -0.001312     -0.004912
     -0.90629      0.90629      1.51449        -0.006296     -0.004285      0.003930
     -0.90629      0.90629      4.54348         0.000768     -0.000613      0.001903
     -5.50116      5.50116      7.57247         0.003065     -0.006375      0.004002
     -5.50116      5.50116     10.60146         0.001003     -0.005482     -0.003133
      3.68858      5.50116      7.57247         0.000711     -0.000075     -0.000956
      3.68858      5.50116     10.60146         0.001709      0.000380      0.000071
     -0.90629      5.50116      7.57247        -0.000380     -0.001297     -0.000312
     -0.90629      5.50116     10.60146        -0.001819      0.001433     -0.001631
     -0.90629      5.50116     13.63045        -0.004134      0.004650      0.000517
     -0.90629      5.50116      4.54348         0.000486     -0.000883      0.001291
     -7.79859      1.39114      6.05798         0.036052      0.020378      0.041908
      1.39114      1.39114      3.02899         0.019619      0.004240      0.013372
      1.39114      1.39114      6.05798         0.002403      0.001484     -0.001921
      1.39114      1.39114      9.08697         0.001065      0.000157     -0.005379
     -3.20373      1.39114      6.05798        -0.003021      0.000420      0.004440
     -3.20373      1.39114      9.08697        -0.006915      0.001021     -0.003203
      5.98601      1.39114      6.05798        -0.003494     -0.000278     -0.002570
     -3.20373      1.39114      3.02899        -0.000956     -0.000033      0.001239
      1.39114      5.98601     12.11596         0.003443      0.005564     -0.001273
     -7.79859      5.98601      9.08697         0.004023      0.001727      0.002482
      1.39114      5.98601      6.05798         0.001813     -0.000660     -0.000476
      1.39114      5.98601      9.08697         0.002020      0.001884     -0.000834
     -3.20373      5.98601      6.05798        -0.000761     -0.000793      0.001058
     -3.20373      5.98601      9.08697        -0.001865     -0.001937     -0.000497
     -3.20373      5.98601     12.11596        -0.001292      0.000750     -0.000777
      5.98601      5.98601      9.08697        -0.000482      0.001531      0.000137
      0.90629      3.68858     13.63045         0.040632     -0.026682      0.012385
      0.90629      3.68858      4.54348         0.005333     -0.001560      0.000711
      0.90629      3.68858      7.57247        -0.000542      0.000568     -0.002081
      0.90629      3.68858     10.60146        -0.002187      0.005861     -0.008092
     -3.68858      3.68858      7.57247        -0.007595     -0.003215      0.004031
     -3.68858      3.68858     10.60146        -0.006233     -0.000174     -0.004961
      5.50116      3.68858      7.57247        -0.002704      0.001370     -0.000956
      5.50116      3.68858     10.60146        -0.000378      0.000552      0.001898
      0.90629      8.28344     13.63045        -0.000495      0.001052     -0.000939
      0.90629      8.28344     16.65944        -0.000237     -0.004341     -0.003121
      0.90629      8.28344      7.57247         0.001795     -0.005226      0.003956
      0.90629      8.28344     10.60146         0.000493      0.001441      0.000091
      5.50116      8.28344     13.63045        -0.001579     -0.000167     -0.000322
     -3.68858      8.28344     10.60146        -0.000726      0.000238      0.001304
     -3.68858      8.28344     13.63045        -0.005305      0.005782      0.000526
      5.50116      8.28344     10.60146        -0.003043      0.002592     -0.001609
     -6.87560      2.29743      7.58348        -0.197566      0.022216     -0.170953
      2.29743      2.29743      4.54348        -0.018292     -0.005477      0.028289
      2.29743      2.29743      7.57247        -0.001968     -0.000921      0.005696
      2.29743      2.29743     10.60146        -0.017911     -0.005458      0.028155
     -2.29743      2.29743      7.57247         0.010534     -0.000414     -0.000905
     -2.29743      2.29743     10.60146         0.011245     -0.000349      0.007576
      6.89230      2.29743      7.57247         0.010434     -0.000375     -0.000827
     -2.29743      2.29743      4.54348         0.002305      0.001239     -0.005972
      2.29743      6.89230     13.63045        -0.005429     -0.000417     -0.000867
     -6.89230      6.89230     10.60146        -0.005254      0.004903     -0.000407
      2.29743      6.89230      7.57247        -0.005418     -0.000384     -0.000863
      2.29743      6.89230     10.60146        -0.003670     -0.004032      0.002009
     -2.29743      6.89230      7.57247         0.003133      0.003172     -0.000717
     -2.29743      6.89230     10.60146         0.003235     -0.000031      0.000177
     -2.29743      6.89230     13.63045         0.004892     -0.004048      0.000294
      6.89230      6.89230     10.60146         0.003235     -0.000062      0.000159
     -4.59487      0.00000      6.05798         0.001717     -0.007356     -0.015230
      4.59487      0.00000      3.02899         0.011498     -0.017235      0.010168
      4.59487      0.00000      6.05798         0.003099     -0.001749      0.005213
     -4.59487      0.00000      3.02899        -0.000355      0.001727      0.000505
      0.00000      0.00000      6.05798        -0.000164     -0.001574      0.000194
     -0.00000      0.00000      9.08697         0.002948      0.001519      0.005431
      0.00000      0.00000      0.00000         0.015002      0.020484      0.004815
      0.00000      0.00000      3.02899        -0.001666      0.003860     -0.009843
     -4.59487      4.59487      6.05798        -0.001864      0.003775     -0.009939
     -4.59487      4.59487      9.08697         0.015032      0.020719      0.004903
      4.59487      4.59487      6.05798         0.002921      0.001534      0.005470
      4.59487      4.59487      9.08697        -0.000185     -0.001592      0.000230
      0.00000      4.59487      6.05798        -0.000330      0.001707      0.000476
      0.00000      4.59487      9.08697         0.003118     -0.001717      0.005166
     -0.00000      4.59487     12.11596         0.011461     -0.016975      0.010204
      0.00000      4.59487      3.02899         0.001804     -0.007412     -0.015239
 -----------------------------------------------------------------------------------
    total drift:                                0.000329      0.001446      0.002044
```

## Frequencies at the wave vectors that the supercell holds, in THz

(0.000, 0.500, 0.500): 3.48 3.48 4.51 4.51 6.05 6.05 6.76 6.76 9.30 9.30 13.07 13.07 14.03 14.03 15.22 15.22 15.25 15.25

(0.500, 0.500, 0.500): 3.56 3.56 5.89 5.89 8.18 8.18 8.73 8.73 9.97 9.97 12.47 12.47 13.43 13.43 13.73 13.73 15.73 15.73

(−0.250, −0.250, 0.250): 3.88 4.48 4.53 6.42 6.99 7.25 7.64 9.20 9.40 10.58 10.83 12.29 12.35 13.88 13.97 15.08 15.46 17.37

(0.000, 0.500, 0.000): 4.17 4.17 4.27 4.27 6.74 6.74 8.25 8.25 9.37 9.37 10.96 10.96 13.08 13.08 14.11 14.11 17.97 17.97

(0.500, 0.500, 0.000): 4.98 4.98 6.14 6.14 7.26 7.26 7.82 7.82 10.35 10.35 12.12 12.12 12.98 12.98 14.92 14.92 15.87 15.87

(0.500, 0.000, 0.000): 6.11 6.11 6.52 6.52 6.93 6.93 7.67 7.67 10.97 10.97 12.21 12.21 13.24 13.24 13.63 13.63 16.20 16.20

Further known sources of error: the phonons' missing dipole–dipole term.
